# The filling of voids for S1: CsNa5O3

Its self-consistent runs, the preliminary ones and those for corrections included. Energies and band edges depend on the cutoff and k-points, and different programs and functionals share no zero
| Program | Functional | Cutoff (eV) | Cell | Å³/atom | k-points | Energy (eV) | Pressure (GPa) | Largest force (eV/Å) |
| --- | --- | --- | --- | --- | --- | --- | --- | --- |
| VASP | r2scan+rvv10 (spin) | 500 | Cs2Na10O6 | 15.853 | 6 | −144.55970 |  | 0.0396 |
| VASP | r2scan+rvv10 | 600 | Cs2Na10O6 | 15.859 | 6 | −144.55568 | −0.015 | 0.0162 |
| VASP | r2scan+rvv10 (spin) | 500 | Cs2Na10O6H2 | 19.192 | 6 | −141.51604 |  | 46.8710 |
| VASP | r2scan+rvv10 (spin) | 600 | Cs2Na10O6H2 | 18.038 | 9 | −151.33641 | 0.006 | 0.0319 |
| VASP | r2scan+rvv10 (spin) | 500 | Cs2Na10O6H2 | 20.132 | 9 | −150.57513 |  | 2.2162 |
| VASP | r2scan+rvv10 | 600 | Cs2Na10O6H2 | 19.528 | 12 | −151.10209 | −0.015 | 0.0195 |
| VASP | r2scan+rvv10 (spin) | 500 | Cs2Na10O6H2 | 18.038 | 6 | −151.32809 |  | 0.0950 |
| VASP | r2scan+rvv10 (spin) | 600 | Cs2Na10O6H2 | 18.074 | 15 | −151.32050 | −0.031 | 0.0141 |
| VASP | r2scan+rvv10 (spin) | 600 | Cs2Na10O6H2 | 18.063 | 15 | −151.32101 | 0.007 | 0.0037 |
| VASP | r2scan+rvv10 | 500 | Cs2Na10O6H2 | 18.063 | 15 | −151.25273 |  | 0.0719 |
| VASP | r2scan+rvv10 (spin) | 500 | Cs2Na10O6H2 | 18.063 | 15 | −151.32084 |  | 0.0690 |
| VASP | r2scan+rvv10 (spin) | 600 | Cs2Na10O6H2 | 17.940 | 25 | −151.31833 | 0.025 | 0.0103 |
| VASP | r2scan+rvv10 | 600 | Cs2Na10O6H2 | 17.996 | 15 | −151.25869 | −0.001 | 0.0037 |
| VASP | r2scan+rvv10 | 600 | Cs2Na10O6H2 | 17.996 | 25 | −151.26315 | 0.107 | 0.0303 |
| VASP | r2scan+rvv10 (spin) | 500 | Cs1H1 | 27.837 | 10 | −30.25077 |  | 0.0000 |
| VASP | r2scan+rvv10 | 600 | Cs1H1 | 26.708 | 8 | −30.25520 | 0.023 | 0.0000 |
| VASP | r2scan+rvv10 | 600 | Cs1H1 | 26.708 | 28 | −30.25597 | −0.016 | 0.0000 |
| VASP | r2scan+rvv10 (spin) | 500 | Na2O1 | 13.767 | 10 | −16.54426 |  | 0.0000 |
| VASP | r2scan+rvv10 | 600 | Na2O1 | 13.576 | 8 | −16.54384 | −0.017 | 0.0000 |
| VASP | r2scan+rvv10 | 600 | Na2O1 | 13.576 | 29 | −16.54560 | 0.182 | 0.0000 |
| VASP | r2scan+rvv10 (spin) | 500 | Cs2H2O2 | 18.378 | 17 | −79.61157 |  | 0.0591 |
| VASP | r2scan+rvv10 | 600 | Cs2H2O2 | 17.826 | 12 | −79.62543 | 0.049 | 0.0355 |
| VASP | r2scan+rvv10 | 600 | Cs2H2O2 | 17.826 | 42 | −79.62619 | 0.015 | 0.0340 |
| VASP | r2scan+rvv10 (spin) | 500 | Cs1H1 | 32.500 | 8 | −30.24009 |  | 0.0000 |
| VASP | r2scan+rvv10 | 600 | Cs1H1 | 31.074 | 8 | −30.24491 | 0.018 | 0.0000 |
| VASP | r2scan+rvv10 | 600 | Cs1H1 | 31.074 | 20 | −30.24570 | 0.002 | 0.0000 |
| VASP | r2scan+rvv10 (spin) | 600 | Cs2Na10O6H2 | 17.940 | 25 | −151.31834 | 0.071 | 0.0137 |
